# Ordering by a cluster expansion and Monte Carlo: Cs15Na3Nb2V2AsPO24

DFT here is VASP in r²SCAN+rVV10.

## The cells

The lattice of Cs15Na3Nb2V2AsPO24 (F2), in its primitive cell (Å, degrees and fractional coordinates), with the shared sites' fillings P 0.167, V 0.333, As 0.167, Nb 0.333
P1; a 8.467, b 8.676, c 14.428, α 89.9, β 73.2, γ 89.3
O 0.041 0.530 0.314
O 0.358 0.477 0.698
O 0.534 0.565 0.102
O 0.807 0.311 0.313
O 0.035 0.361 0.763
O 0.315 0.522 0.991
O 0.084 0.677 0.716
O 0.963 0.200 0.000
O 0.745 0.528 0.459
O 0.174 0.458 0.566
O 0.952 0.943 0.893
O 0.752 0.620 0.273
O 0.342 0.920 0.429
O 0.770 0.043 0.554
O 0.194 0.971 0.991
O 0.123 0.979 0.318
O 0.454 0.025 0.686
O 0.866 0.920 0.093
O 0.703 0.804 0.687
O 0.633 0.636 0.905
O 0.364 0.200 0.325
O 0.724 0.103 0.754
O 0.592 0.328 0.964
O 0.460 0.922 0.220
Na 0.666 0.749 0.164
Na 0.837 0.781 0.805
Na 0.832 0.216 0.864
P/V/As/Nb 0.663 0.997 0.671
P/V/As/Nb 0.835 0.499 0.339
P/V/As/Nb 0.161 0.492 0.686
P/V/As/Nb 0.324 0.004 0.323
P/V/As/Nb 0.995 0.007 0.995
P/V/As/Nb 0.517 0.513 0.991
Cs 0.481 0.734 0.547
Cs 0.330 0.244 0.855
Cs 0.659 0.255 0.159
Cs 0.499 0.254 0.508
Cs 0.342 0.756 0.827
Cs 0.380 0.546 0.328
Cs 0.717 0.460 0.699
Cs 0.955 0.540 0.965
Cs 0.017 0.255 0.463
Cs 0.160 0.751 0.156
Cs 0.999 0.746 0.502
Cs 0.155 0.260 0.163
Cs 0.773 0.965 0.330
Cs 0.114 0.035 0.677
Cs 0.551 0.958 0.998

The last line of VASP's OSZICAR on the fine mesh, in eV for the primitive cell
O1, 48 atoms: 1 F= -.76105106E+03 E0= -.76105106E+03  d E =-.143862E-22
O3, 48 atoms: 1 F= -.76104240E+03 E0= -.76104240E+03  d E =-.185890E-12
O4, 48 atoms: 1 F= -.76103989E+03 E0= -.76103989E+03  d E =-.128615E-14
O5, 48 atoms: 1 F= -.76103967E+03 E0= -.76103967E+03  d E =-.157017E-64
O7, 48 atoms: 1 F= -.76103281E+03 E0= -.76103281E+03  d E =-.759847E-11
O8, 48 atoms: 1 F= -.76102684E+03 E0= -.76102684E+03  d E =-.114641E-65
O9, 48 atoms: 1 F= -.76101921E+03 E0= -.76101921E+03  d E =-.357035E-15
O10, 48 atoms: 1 F= -.76101573E+03 E0= -.76101573E+03  d E =-.259826E-63
O11, 48 atoms: 1 F= -.76100461E+03 E0= -.76100461E+03  d E =-.949054E-65
O13, 48 atoms: 1 F= -.76098760E+03 E0= -.76098760E+03  d E =-.872180E-14
O16, 48 atoms: 1 F= -.76089773E+03 E0= -.76089773E+03  d E =-.704266E-11

Orderings in DFT, in meV per atom from the lowest. Those without an earlier name are named O with their rank
| Ordering | Atoms | Space group | Volume (Å³/atom) | Gap in r²SCAN+rVV10 (eV) | DFT | Predicted with it left out |
| --- | --- | --- | --- | --- | --- | --- |
| O1 | 48 | P1 | 21.03 | 4.136 | 0.00 | 0.00 |
| F2-1 | 48 | P1 | 21.02 | 4.139 | 0.01 | −0.28 |
| O3 | 48 | P1 | 20.98 | 4.227 | 0.18 | 0.78 |
| O4 | 48 | P1 | 21.02 | 4.182 | 0.23 | −0.33 |
| O5 | 48 | P1 | 21.02 | 4.186 | 0.24 | −0.24 |
| F1-6 | 48 | P1 | 20.94 | 4.188 | 0.36 | 1.76 |
| O7 | 48 | P1 | 21.06 | 4.172 | 0.38 | 0.89 |
| O8 | 48 | P1 | 20.99 | 4.218 | 0.50 | 0.87 |
| O9 | 48 | P1 | 21.07 | 4.207 | 0.66 | 0.86 |
| O10 | 48 | P1 | 21.06 | 4.232 | 0.74 | 2.10 |
| O11 | 48 | P1 | 21.03 | 4.186 | 0.97 | 1.48 |
| F2-16 | 48 | P1 | 21.02 | 4.179 | 0.99 | 1.27 |
| O13 | 48 | P1 | 21.00 | 4.227 | 1.32 | 1.54 |
| F2-38 | 48 | P1 | 21.04 | 4.153 | 1.44 | 2.46 |
| F1-47 | 48 | P1 | 21.06 | 4.231 | 1.46 | 2.14 |
| O16 | 48 | P1 | 21.12 | 4.198 | 3.19 | 1.66 |
| F2-90 | 48 | P1 | 21.09 | 4.097 | 4.55 | 3.79 |
| F1-SQS | 48 | P1 | 21.01 | 3.982 | 5.16 | 3.28 |

## The lowest new orderings as DFT relaxed them

## Every temperature

Canonical Monte Carlo (mchammer), cooling 16 boxes of 12×6×4 cells with 1728 shared sites, for about 100 kept sweeps at each temperature. Energies are from the lowest ordering in DFT, and ± is the standard error over the boxes. Vibrations are left out. The random limit has 3.04 meV per atom (± 0.62 over refits, in its height over the lowest ordering's fitted energy), and an entropy of 0.1662 k per atom, from which the rest is integrated. Its error grows on cooling, and can take it below zero
| T (K) | Energy (meV/atom) | Heat capacity (k per shared site) | Entropy (k/atom) | Free energy (meV/atom) |
| --- | --- | --- | --- | --- |
| 40000 | 3.04 ± 0.00 | 0.000 ± 0.000 | 0.1662 | −569.87 |
| 16000 | 3.03 ± 0.00 | 0.000 ± 0.000 | 0.1662 | −226.13 |
| 9000 | 3.01 ± 0.00 | 0.000 ± 0.000 | 0.1662 | −125.87 |
| 6000 | 2.99 ± 0.00 | 0.001 ± 0.000 | 0.1661 | −82.92 |
| 4000 | 2.96 ± 0.00 | 0.002 ± 0.000 | 0.1661 | −54.29 |
| 3000 | 2.92 ± 0.00 | 0.004 ± 0.000 | 0.1660 | −39.98 |
| 2400 | 2.89 ± 0.00 | 0.006 ± 0.000 | 0.1658 | −31.40 |
| 2000 | 2.86 ± 0.00 | 0.009 ± 0.001 | 0.1656 | −25.69 |
| 1700 | 2.82 ± 0.00 | 0.014 ± 0.001 | 0.1654 | −21.41 |
| 1450 | 2.78 ± 0.00 | 0.019 ± 0.001 | 0.1651 | −17.85 |
| 1200 | 2.72 ± 0.00 | 0.027 ± 0.001 | 0.1646 | −14.30 |
| 1050 | 2.67 ± 0.00 | 0.035 ± 0.001 | 0.1640 | −12.18 |
| 900 | 2.59 ± 0.00 | 0.054 ± 0.002 | 0.1632 | −10.06 |
| 780 | 2.51 ± 0.00 | 0.075 ± 0.003 | 0.1620 | −8.38 |
| 680 | 2.42 ± 0.00 | 0.105 ± 0.003 | 0.1605 | −6.99 |
| 600 | 2.30 ± 0.00 | 0.148 ± 0.006 | 0.1585 | −5.89 |
| 520 | 2.12 ± 0.00 | 0.289 ± 0.008 | 0.1547 | −4.81 |
| 503 | 2.07 ± 0.00 | 0.320 ± 0.017 | 0.1534 | −4.58 |
| 483 | 1.98 ± 0.01 | 0.463 ± 0.028 | 0.1512 | −4.32 |
| 463 | 1.84 ± 0.01 | 0.624 ± 0.027 | 0.1480 | −4.06 |
| 450 | 1.75 ± 0.01 | 0.736 ± 0.057 | 0.1455 | −3.90 |
| 422 | 1.51 ± 0.01 | 0.732 ± 0.045 | 0.1392 | −3.55 |
| 402 | 1.36 ± 0.00 | 0.677 ± 0.033 | 0.1349 | −3.32 |
| 390 | 1.27 ± 0.00 | 0.619 ± 0.030 | 0.1325 | −3.18 |
| 382 | 1.22 ± 0.00 | 0.540 ± 0.023 | 0.1309 | −3.09 |
| 362 | 1.10 ± 0.00 | 0.535 ± 0.016 | 0.1271 | −2.87 |
| 340 | 0.98 ± 0.00 | 0.477 ± 0.011 | 0.1230 | −2.63 |
| 322 | 0.89 ± 0.00 | 0.417 ± 0.013 | 0.1200 | −2.44 |
| 300 | 0.78 ± 0.00 | 0.403 ± 0.018 | 0.1160 | −2.22 |
| 260 | 0.61 ± 0.00 | 0.374 ± 0.014 | 0.1088 | −1.83 |
| 225 | 0.48 ± 0.00 | 0.330 ± 0.020 | 0.1024 | −1.51 |
| 195 | 0.35 ± 0.00 | 0.371 ± 0.022 | 0.0954 | −1.25 |
| 170 | 0.22 ± 0.01 | 0.447 ± 0.030 | 0.0874 | −1.06 |
| 145 | 0.06 ± 0.01 | 0.451 ± 0.043 | 0.0749 | −0.88 |
| 125 | −0.06 ± 0.00 | 0.372 ± 0.024 | 0.0650 | −0.76 |
| 105 | −0.16 ± 0.00 | 0.324 ± 0.020 | 0.0550 | −0.65 |
| 90 | −0.21 ± 0.00 | 0.289 ± 0.028 | 0.0483 | −0.59 |
| 75 | −0.26 ± 0.00 | 0.274 ± 0.022 | 0.0410 | −0.53 |
| 62 | −0.30 ± 0.00 | 0.172 ± 0.016 | 0.0342 | −0.49 |
| 50 | −0.34 ± 0.00 | 0.165 ± 0.024 | 0.0275 | −0.45 |
| 40 | −0.35 ± 0.00 | 0.112 ± 0.012 | 0.0225 | −0.43 |

Order of P/V/As/Nb in those boxes. α is the Warren–Cowley parameter of a shell, with its number of neighbours: negative where unlike neighbours are commoner than by chance. The strongest wave's share of the occupations' variance, and the correlation beyond a quarter of the box along each axis (a root mean square), are near 0 without long-range order. Both leave out the order that comes from each element's preference for kinds of site, which the next table has, so they are also 0 in a crystal that is fully ordered in that way
| T (K) | α at 6.20 Å (11.7) | α at 6.70 Å (0.333) | α at 8.47 Å (2) | α at 8.68 Å (2) | α at 9.01 Å (1) | Strongest wave | Far along a | Far along b | Far along c |
| --- | --- | --- | --- | --- | --- | --- | --- | --- | --- |
| 40000 | −0.001 | 0.000 | −0.001 | −0.002 | 0.000 | 0.012 | 0.02 | 0.02 | 0.02 |
| 16000 | −0.001 | −0.003 | 0.000 | −0.001 | −0.002 | 0.012 | 0.02 | 0.02 | 0.02 |
| 9000 | −0.001 | 0.002 | 0.000 | 0.000 | −0.002 | 0.012 | 0.02 | 0.02 | 0.02 |
| 6000 | −0.001 | 0.001 | 0.002 | 0.000 | −0.001 | 0.012 | 0.02 | 0.02 | 0.02 |
| 4000 | −0.002 | 0.005 | −0.001 | 0.000 | −0.002 | 0.012 | 0.02 | 0.01 | 0.02 |
| 3000 | −0.004 | 0.004 | 0.000 | 0.001 | −0.003 | 0.012 | 0.02 | 0.02 | 0.01 |
| 2400 | −0.004 | 0.001 | 0.002 | 0.001 | −0.001 | 0.012 | 0.02 | 0.02 | 0.02 |
| 2000 | −0.005 | 0.005 | 0.002 | 0.002 | −0.002 | 0.012 | 0.01 | 0.02 | 0.02 |
| 1700 | −0.005 | 0.007 | 0.004 | 0.003 | −0.003 | 0.012 | 0.02 | 0.02 | 0.02 |
| 1450 | −0.007 | 0.010 | 0.002 | 0.003 | −0.002 | 0.012 | 0.02 | 0.02 | 0.02 |
| 1200 | −0.008 | 0.016 | 0.006 | 0.004 | −0.005 | 0.012 | 0.02 | 0.02 | 0.02 |
| 1050 | −0.010 | 0.019 | 0.007 | 0.007 | −0.005 | 0.012 | 0.02 | 0.02 | 0.02 |
| 900 | −0.011 | 0.017 | 0.010 | 0.010 | −0.006 | 0.013 | 0.02 | 0.02 | 0.02 |
| 780 | −0.014 | 0.024 | 0.014 | 0.014 | −0.008 | 0.013 | 0.02 | 0.02 | 0.02 |
| 680 | −0.017 | 0.035 | 0.021 | 0.019 | −0.015 | 0.013 | 0.02 | 0.02 | 0.02 |
| 600 | −0.020 | 0.042 | 0.029 | 0.026 | −0.020 | 0.014 | 0.02 | 0.02 | 0.02 |
| 520 | −0.026 | 0.074 | 0.044 | 0.042 | −0.033 | 0.016 | 0.02 | 0.02 | 0.02 |
| 503 | −0.027 | 0.082 | 0.051 | 0.049 | −0.039 | 0.017 | 0.02 | 0.02 | 0.02 |
| 483 | −0.031 | 0.110 | 0.062 | 0.060 | −0.048 | 0.018 | 0.02 | 0.02 | 0.02 |
| 463 | −0.036 | 0.151 | 0.080 | 0.076 | −0.065 | 0.020 | 0.02 | 0.02 | 0.02 |
| 450 | −0.039 | 0.180 | 0.092 | 0.092 | −0.079 | 0.020 | 0.02 | 0.02 | 0.02 |
| 422 | −0.048 | 0.253 | 0.126 | 0.123 | −0.111 | 0.016 | 0.02 | 0.02 | 0.02 |
| 402 | −0.053 | 0.292 | 0.149 | 0.145 | −0.130 | 0.015 | 0.02 | 0.02 | 0.02 |
| 390 | −0.056 | 0.315 | 0.161 | 0.158 | −0.141 | 0.015 | 0.02 | 0.02 | 0.02 |
| 382 | −0.058 | 0.327 | 0.169 | 0.167 | −0.149 | 0.014 | 0.02 | 0.02 | 0.02 |
| 362 | −0.061 | 0.355 | 0.187 | 0.184 | −0.162 | 0.014 | 0.02 | 0.02 | 0.02 |
| 340 | −0.065 | 0.387 | 0.206 | 0.203 | −0.175 | 0.013 | 0.02 | 0.02 | 0.02 |
| 322 | −0.067 | 0.408 | 0.220 | 0.216 | −0.184 | 0.013 | 0.02 | 0.02 | 0.02 |
| 300 | −0.069 | 0.436 | 0.238 | 0.233 | −0.194 | 0.013 | 0.02 | 0.02 | 0.02 |
| 260 | −0.072 | 0.479 | 0.271 | 0.264 | −0.208 | 0.014 | 0.02 | 0.02 | 0.02 |
| 225 | −0.072 | 0.514 | 0.303 | 0.294 | −0.220 | 0.015 | 0.02 | 0.02 | 0.02 |
| 195 | −0.069 | 0.554 | 0.338 | 0.327 | −0.224 | 0.019 | 0.02 | 0.02 | 0.02 |
| 170 | −0.062 | 0.589 | 0.384 | 0.374 | −0.224 | 0.033 | 0.03 | 0.05 | 0.03 |
| 145 | −0.040 | 0.650 | 0.454 | 0.460 | −0.209 | 0.077 | 0.05 | 0.15 | 0.06 |
| 125 | −0.028 | 0.677 | 0.506 | 0.521 | −0.203 | 0.108 | 0.07 | 0.23 | 0.08 |
| 105 | −0.011 | 0.703 | 0.557 | 0.584 | −0.196 | 0.127 | 0.07 | 0.28 | 0.09 |
| 90 | −0.001 | 0.713 | 0.592 | 0.622 | −0.192 | 0.142 | 0.08 | 0.31 | 0.11 |
| 75 | 0.009 | 0.703 | 0.626 | 0.667 | −0.185 | 0.158 | 0.09 | 0.35 | 0.12 |
| 62 | 0.018 | 0.686 | 0.659 | 0.705 | −0.179 | 0.169 | 0.09 | 0.38 | 0.13 |
| 50 | 0.023 | 0.657 | 0.689 | 0.747 | −0.171 | 0.184 | 0.10 | 0.42 | 0.14 |
| 40 | 0.027 | 0.640 | 0.708 | 0.775 | −0.167 | 0.196 | 0.11 | 0.44 | 0.15 |

The three sizes side by side, as 4×4×2 / 6×6×4 / 12×6×4 cells, with about 2667 / 339 / 100 kept sweeps at each temperature. A larger box whose energy stays above a smaller one's may have fallen out of equilibrium, and its entropy is then too high
| T (K) | Energy (meV/atom) | Heat capacity (k per shared site) | Strongest wave of P/V/As/Nb |
| --- | --- | --- | --- |
| 40000 | 3.04 / 3.04 / 3.04 | 0.00 / 0.00 / 0.00 | 0.09 / 0.02 / 0.01 |
| 16000 | 3.02 / 3.03 / 3.03 | 0.00 / 0.00 / 0.00 | 0.09 / 0.02 / 0.01 |
| 9000 | 3.00 / 3.01 / 3.01 | 0.00 / 0.00 / 0.00 | 0.09 / 0.02 / 0.01 |
| 6000 | 2.98 / 2.99 / 2.99 | 0.00 / 0.00 / 0.00 | 0.09 / 0.02 / 0.01 |
| 4000 | 2.95 / 2.96 / 2.96 | 0.00 / 0.00 / 0.00 | 0.09 / 0.02 / 0.01 |
| 3000 | 2.92 / 2.92 / 2.92 | 0.00 / 0.00 / 0.00 | 0.09 / 0.02 / 0.01 |
| 2400 | 2.88 / 2.89 / 2.89 | 0.01 / 0.01 / 0.01 | 0.09 / 0.02 / 0.01 |
| 2000 | 2.85 / 2.85 / 2.86 | 0.01 / 0.01 / 0.01 | 0.09 / 0.02 / 0.01 |
| 1700 | 2.81 / 2.82 / 2.82 | 0.01 / 0.01 / 0.01 | 0.09 / 0.02 / 0.01 |
| 1450 | 2.78 / 2.78 / 2.78 | 0.02 / 0.02 / 0.02 | 0.09 / 0.02 / 0.01 |
| 1200 | 2.71 / 2.72 / 2.72 | 0.03 / 0.03 / 0.03 | 0.09 / 0.02 / 0.01 |
| 1050 | 2.66 / 2.66 / 2.67 | 0.04 / 0.04 / 0.03 | 0.09 / 0.02 / 0.01 |
| 900 | 2.59 / 2.60 / 2.59 | 0.05 / 0.05 / 0.05 | 0.09 / 0.02 / 0.01 |
| 780 | 2.51 / 2.52 / 2.51 | 0.08 / 0.07 / 0.07 | 0.09 / 0.02 / 0.01 |
| 680 | 2.41 / 2.42 / 2.42 | 0.11 / 0.10 / 0.11 | 0.09 / 0.02 / 0.01 |
| 600 | 2.29 / 2.30 / 2.30 | 0.16 / 0.15 / 0.15 | 0.09 / 0.03 / 0.01 |
| 520 | 2.10 / 2.13 / 2.12 | 0.31 / 0.29 / 0.29 | 0.09 / 0.03 / 0.02 |
| 503 | 2.03 / 2.07 / 2.07 | 0.39 / 0.32 / 0.32 | 0.09 / 0.03 / 0.02 |
| 483 | 1.94 / 1.98 / 1.98 | 0.47 / 0.50 / 0.46 | 0.09 / 0.03 / 0.02 |
| 463 | 1.82 / 1.85 / 1.84 | 0.56 / 0.71 / 0.62 | 0.09 / 0.03 / 0.02 |
| 450 | 1.75 / 1.76 / 1.75 | 0.64 / 0.78 / 0.74 | 0.09 / 0.03 / 0.02 |
| 422 | 1.54 / 1.53 / 1.51 | 0.70 / 0.78 / 0.73 | 0.09 / 0.03 / 0.02 |
| 402 | 1.39 / 1.36 / 1.36 | 0.70 / 0.65 / 0.68 | 0.09 / 0.03 / 0.02 |
| 390 | 1.31 / 1.28 / 1.27 | 0.62 / 0.62 / 0.62 | 0.09 / 0.02 / 0.01 |
| 382 | 1.23 / 1.23 / 1.22 | 0.61 / 0.60 / 0.54 | 0.09 / 0.02 / 0.01 |
| 362 | 1.10 / 1.11 / 1.10 | 0.54 / 0.55 / 0.53 | 0.08 / 0.02 / 0.01 |
| 340 | 0.97 / 0.99 / 0.98 | 0.48 / 0.49 / 0.48 | 0.08 / 0.02 / 0.01 |
| 322 | 0.89 / 0.89 / 0.89 | 0.46 / 0.46 / 0.42 | 0.08 / 0.02 / 0.01 |
| 300 | 0.78 / 0.79 / 0.78 | 0.40 / 0.42 / 0.40 | 0.08 / 0.02 / 0.01 |
| 260 | 0.62 / 0.62 / 0.61 | 0.36 / 0.39 / 0.37 | 0.08 / 0.02 / 0.01 |
| 225 | 0.49 / 0.48 / 0.48 | 0.35 / 0.35 / 0.33 | 0.08 / 0.03 / 0.02 |
| 195 | 0.37 / 0.36 / 0.35 | 0.36 / 0.39 / 0.37 | 0.08 / 0.03 / 0.02 |
| 170 | 0.27 / 0.24 / 0.22 | 0.37 / 0.58 / 0.45 | 0.08 / 0.05 / 0.03 |
| 145 | 0.17 / 0.06 / 0.06 | 0.41 / 0.64 / 0.45 | 0.09 / 0.12 / 0.08 |
| 125 | 0.07 / −0.08 / −0.06 | 0.48 / 0.52 / 0.37 | 0.10 / 0.16 / 0.11 |
| 105 | −0.03 / −0.18 / −0.16 | 0.45 / 0.42 / 0.32 | 0.12 / 0.20 / 0.13 |
| 90 | −0.10 / −0.24 / −0.21 | 0.44 / 0.26 / 0.29 | 0.13 / 0.21 / 0.14 |
| 75 | −0.17 / −0.29 / −0.26 | 0.31 / 0.22 / 0.27 | 0.15 / 0.23 / 0.16 |
| 62 | −0.21 / −0.33 / −0.30 | 0.24 / 0.19 / 0.17 | 0.17 / 0.25 / 0.17 |
| 50 | −0.23 / −0.35 / −0.34 | 0.19 / 0.15 / 0.16 | 0.19 / 0.26 / 0.18 |
| 40 | −0.25 / −0.37 / −0.35 | 0.17 / 0.11 / 0.11 | 0.20 / 0.27 / 0.20 |
